# A search for the first reaction for S39: CsPoF3

Its self-consistent runs, the preliminary ones and those for corrections included. Energies and band edges depend on the cutoff and k-points, and different programs and functionals share no zero. More runs aren't shown, and the results use them
| Program | Functional | Cutoff (eV) | Cell | Å³/atom | k-points | Energy (eV) | Pressure (GPa) | Largest force (eV/Å) |
| --- | --- | --- | --- | --- | --- | --- | --- | --- |
| VASP | r2scan+rvv10 (spin) | 500 | Si10O16 | 19.037 | 7 | −242.55733 |  | 0.3786 |
| VASP | r2scan+rvv10 | 600 | Si10O16 | 17.420 | 6 | −242.94648 | 0.138 | 0.3561 |
| VASP | r2scan+rvv10 | 600 | Si10O16 | 17.188 | 7 | −242.96249 | 0.019 | 0.0297 |
| VASP | r2scan+rvv10 | 600 | Si10O16 | 17.188 | 26 | −242.96265 | 0.020 | 0.0291 |
| VASP | r2scan+rvv10 (spin) | 500 | Si12O26 | 24.976 | 4 | −353.94019 |  | 2.5350 |
| VASP | r2scan+rvv10 (spin) | 600 | Si12O26 | 21.056 | 4 | −354.52078 | 0.026 | 0.0318 |
| VASP | r2scan+rvv10 (spin) | 600 | Si12O26 | 21.022 | 4 | −354.51995 | 0.013 | 0.0124 |
| VASP | r2scan+rvv10 | 500 | Si12O26 | 21.022 | 4 | −350.93843 |  | 1.7719 |
| VASP | r2scan+rvv10 (spin) | 500 | Si12O26 | 21.022 | 4 | −354.55574 |  | 0.0160 |
| VASP | r2scan+rvv10 (spin) | 500 | Si12O26 | 21.022 | 4 | −354.55057 |  | 0.0230 |
| VASP | r2scan+rvv10 (spin) | 500 | Si12O26 | 21.022 | 4 | −354.55176 |  | 0.0159 |
| VASP | r2scan+rvv10 (spin) | 500 | Si12O26 | 21.022 | 4 | −354.55289 |  | 0.0169 |
| VASP | r2scan+rvv10 (spin) | 600 | Si12O26 | 21.022 | 13 | −354.52002 | 0.003 | 0.0121 |
| VASP | r2scan+rvv10 (spin) | 500 | Si12O26 | 24.976 | 7 | −353.94159 |  | 2.5230 |
| VASP | r2scan+rvv10 (spin) | 500 | Si12O26 | 24.976 | 7 | −353.94149 |  | 2.5224 |
| VASP | r2scan+rvv10 (spin) | 500 | Si12O26 | 24.976 | 7 | −353.94236 |  | 2.5099 |
| VASP | r2scan+rvv10 (spin) | 500 | Si12O26 | 24.976 | 7 | −353.94192 |  | 2.5092 |
| VASP | r2scan+rvv10 (spin) | 600 | Si12O26 | 21.163 | 4 | −354.51573 | −0.015 | 0.0371 |
| VASP | r2scan+rvv10 (spin) | 600 | Si12O26 | 20.941 | 4 | −354.51522 | −0.008 | 0.0072 |
| VASP | r2scan+rvv10 (spin) | 500 | Si3O6 | 12.652 | 13 | −88.07432 |  | 0.0494 |
| VASP | r2scan+rvv10 | 600 | Si3O6 | 12.206 | 7 | −88.09408 | −0.076 | 0.0245 |
| VASP | r2scan+rvv10 | 600 | Si3O6 | 12.206 | 27 | −88.09413 | −0.072 | 0.0242 |
| VASP | r2scan+rvv10 (spin) | 500 | Si3O6 | 12.651 | 13 | −88.07486 |  | 0.0478 |
| VASP | r2scan+rvv10 | 600 | Si3O6 | 12.202 | 7 | −88.09402 | −0.085 | 0.0252 |
| VASP | r2scan+rvv10 | 600 | Si3O6 | 12.202 | 27 | −88.09409 | −0.089 | 0.0248 |
| VASP | r2scan+rvv10 (spin) | 500 | Si6O12 | 12.727 | 9 | −176.09849 |  | 0.1143 |
| VASP | r2scan+rvv10 | 600 | Si6O12 | 12.111 | 9 | −176.16789 | 0.106 | 0.0066 |
| VASP | r2scan+rvv10 | 600 | Si6O12 | 12.111 | 35 | −176.16784 | 0.053 | 0.0078 |
| VASP | r2scan+rvv10 (spin) | 500 | Cs2Si1F6 | 19.449 | 4 | −109.22787 |  | 0.0733 |
| VASP | r2scan+rvv10 | 600 | Cs2Si1F6 | 18.784 | 3 | −109.21587 | 0.036 | 0.0038 |
| VASP | r2scan+rvv10 | 600 | Cs2Si1F6 | 18.784 | 10 | −109.21570 | 0.010 | 0.0042 |
| VASP | r2scan+rvv10 (spin) | 500 | Cs6Si2F14 | 19.038 | 6 | −288.55165 |  | 0.0370 |
| VASP | r2scan+rvv10 | 600 | Cs6Si2F14 | 18.492 | 5 | −288.54319 | 0.035 | 0.0064 |
| VASP | r2scan+rvv10 | 600 | Cs6Si2F14 | 18.492 | 12 | −288.54378 | 0.025 | 0.0065 |
